# A comparison of methods: CrGaPRu3O9

The nominal charges in CrGaPRu3O9 are Cr +3, Ga +3, P +3, Ru +3 and O -2.

VASP's OUTCAR for polymorph F2, relaxed in r2SCAN+D3(BJ)
  FREE ENERGIE OF THE ION-ELECTRON SYSTEM (eV)
  ---------------------------------------------------
  free  energy   TOTEN  =      -767.78257475 eV
  energy  without entropy=     -767.78257475  energy(sigma->0) =     -767.78257475
 Edisp (eV)   -6.49456
  in kB      -7.80925    -8.39107    -8.07974     0.00752     0.03989     0.02754
  external pressure =       -8.09 kB  Pullay stress =        0.00 kB
 VOLUME and BASIS-vectors are now :
 -----------------------------------------------------------------------------
  energy-cutoff  :      600.00
  volume of cell :      639.91
      direct lattice vectors                 reciprocal lattice vectors
     8.580835211 -0.001920721  0.008739885     0.116521853  0.044608423  0.026415089
    -3.196327328  8.357855905 -0.014718462     0.000012107  0.119677925  0.014414445
    -1.611486704 -1.074588767  8.923275782    -0.000114107  0.000153711  0.112064372
  length of vectors
     8.580839877  8.948211014  9.131072286     0.127534350  0.120542865  0.112064535

VASP's OUTCAR for polymorph F2, relaxed in r2SCAN+D4
  FREE ENERGIE OF THE ION-ELECTRON SYSTEM (eV)
  ---------------------------------------------------
  free  energy   TOTEN  =      -767.70119044 eV
  energy  without entropy=     -767.70119044  energy(sigma->0) =     -767.70119044
  Edisp (eV):   -6.40363
  in kB      -8.45021    -8.52970    -8.55926    -0.00227     0.07048    -0.03295
  external pressure =       -8.51 kB  Pullay stress =        0.00 kB
 VOLUME and BASIS-vectors are now :
 -----------------------------------------------------------------------------
  energy-cutoff  :      600.00
  volume of cell :      640.94
      direct lattice vectors                 reciprocal lattice vectors
     8.586403775 -0.001862465  0.011252657     0.116438301  0.044601980  0.026376446
    -3.198343638  8.360307901 -0.018068835     0.000007029  0.119646716  0.014439379
    -1.609933232 -1.077492012  8.929033334    -0.000146725  0.000185909  0.111990185
  length of vectors
     8.586411351  8.951227665  9.136766951     0.127447760  0.120514864  0.111990436

VASP's OUTCAR for polymorph F2, relaxed in r2SCAN+rVV10
  FREE ENERGIE OF THE ION-ELECTRON SYSTEM (eV)
  ---------------------------------------------------
  free  energy   TOTEN  =      -747.44190278 eV
  energy  without entropy=     -747.44190278  energy(sigma->0) =     -747.44190278
  in kB      -8.30518    -8.54268    -8.38443    -0.00480    -0.03679     0.01617
  external pressure =       -8.41 kB  Pullay stress =        0.00 kB
 VOLUME and BASIS-vectors are now :
 -----------------------------------------------------------------------------
  energy-cutoff  :      600.00
  volume of cell :      638.61
      direct lattice vectors                 reciprocal lattice vectors
     8.575280058 -0.007710325 -0.014488284     0.116698805  0.044399761  0.026407372
    -3.184844144  8.355592541  0.025795613     0.000132205  0.119685778  0.014555121
    -1.605678241 -1.082486997  8.915801746     0.000189254 -0.000274130  0.112161213
  length of vectors
     8.575295764  8.942025740  9.123678068     0.127621703  0.120567635  0.112161708

VASP's OUTCAR for polymorph F1, relaxed in r2SCAN+D3(BJ)
  FREE ENERGIE OF THE ION-ELECTRON SYSTEM (eV)
  ---------------------------------------------------
  free  energy   TOTEN  =      -383.85225666 eV
  energy  without entropy=     -383.85225666  energy(sigma->0) =     -383.85225666
 Edisp (eV)   -3.44002
  in kB      -7.90482    -8.09347    -8.72566    -0.00887     0.32882     0.30627
  external pressure =       -8.24 kB  Pullay stress =        0.00 kB
 VOLUME and BASIS-vectors are now :
 -----------------------------------------------------------------------------
  energy-cutoff  :      600.00
  volume of cell :      302.57
      direct lattice vectors                 reciprocal lattice vectors
     5.760687922 -0.001476402 -0.000539337     0.173570909 -0.073691192 -0.006233817
     2.726137905  6.421568595 -0.005584398     0.000034853  0.155663563 -0.053853591
     1.494348508  2.828147019  8.175713318     0.000011474  0.000101464  0.122276291
  length of vectors
     5.760688136  6.976274241  8.779167459     0.188669321  0.164715984  0.122276333

VASP's OUTCAR for polymorph F1, relaxed in r2SCAN+D4
  FREE ENERGIE OF THE ION-ELECTRON SYSTEM (eV)
  ---------------------------------------------------
  free  energy   TOTEN  =      -383.95222566 eV
  energy  without entropy=     -383.95222566  energy(sigma->0) =     -383.95222566
  Edisp (eV):   -3.53386
  in kB      -9.32945    -9.44925    -9.74537     0.02251    -0.13401     0.05715
  external pressure =       -9.51 kB  Pullay stress =        0.00 kB
 VOLUME and BASIS-vectors are now :
 -----------------------------------------------------------------------------
  energy-cutoff  :      600.00
  volume of cell :      303.99
      direct lattice vectors                 reciprocal lattice vectors
     5.770570355 -0.005234545  0.003073529     0.173229850 -0.073431759 -0.006318739
     2.726628648  6.432482379 -0.002377682     0.000169611  0.155369183 -0.053835647
     1.500192372  2.834679722  8.185586083    -0.000064995  0.000072703  0.122152697
  length of vectors
     5.770573547  6.986511218  8.791462097     0.188257087  0.164432018  0.122152736

VASP's OUTCAR for polymorph F1, relaxed in r2SCAN+rVV10
  FREE ENERGIE OF THE ION-ELECTRON SYSTEM (eV)
  ---------------------------------------------------
  free  energy   TOTEN  =      -373.78122942 eV
  energy  without entropy=     -373.78122942  energy(sigma->0) =     -373.78122942
  in kB      -8.47362    -8.80003    -8.41381     0.01730     0.00101     0.07052
  external pressure =       -8.56 kB  Pullay stress =        0.00 kB
 VOLUME and BASIS-vectors are now :
 -----------------------------------------------------------------------------
  energy-cutoff  :      600.00
  volume of cell :      302.45
      direct lattice vectors                 reciprocal lattice vectors
     5.761174587 -0.008610585 -0.003563611     0.173461061 -0.073973197 -0.006619568
     2.737628758  6.417160638  0.026301167     0.000200123  0.155965321 -0.053320021
     1.505216220  2.796982000  8.187045166     0.000074860 -0.000533243  0.122312601
  length of vectors
     5.761182123  6.976765269  8.781599668     0.188691792  0.164827929  0.122313786

VASP's OUTCAR for polymorph F3, relaxed in r2SCAN+D3(BJ)
  FREE ENERGIE OF THE ION-ELECTRON SYSTEM (eV)
  ---------------------------------------------------
  free  energy   TOTEN  =      -767.43150512 eV
  energy  without entropy=     -767.43150512  energy(sigma->0) =     -767.43150512
 Edisp (eV)   -6.70942
  in kB      -8.23154    -8.24663    -8.05727     0.06935     0.02880    -0.01698
  external pressure =       -8.18 kB  Pullay stress =        0.00 kB
 VOLUME and BASIS-vectors are now :
 -----------------------------------------------------------------------------
  energy-cutoff  :      600.00
  volume of cell :      619.79
      direct lattice vectors                 reciprocal lattice vectors
     8.222385012 -0.001419959 -0.001187085     0.121607392 -0.037997539 -0.036432600
     2.697778323  8.636541286 -0.002676854     0.000020642  0.115782033  0.004479439
     2.508945736 -0.338088189  8.727152844     0.000016548  0.000030345  0.114581326
  length of vectors
     8.222385221  9.048086009  9.086930675     0.132512283  0.115868653  0.114581331

VASP's OUTCAR for polymorph F3, relaxed in r2SCAN+D4
  FREE ENERGIE OF THE ION-ELECTRON SYSTEM (eV)
  ---------------------------------------------------
  free  energy   TOTEN  =      -767.38722118 eV
  energy  without entropy=     -767.38722118  energy(sigma->0) =     -767.38722118
  Edisp (eV):   -6.65952
  in kB      -8.12750    -8.21719    -8.05564     0.03568     0.00613    -0.01489
  external pressure =       -8.13 kB  Pullay stress =        0.00 kB
 VOLUME and BASIS-vectors are now :
 -----------------------------------------------------------------------------
  energy-cutoff  :      600.00
  volume of cell :      620.32
      direct lattice vectors                 reciprocal lattice vectors
     8.226588683 -0.002152992 -0.002542335     0.121535877 -0.037981717 -0.036405762
     2.698388119  8.637532161 -0.003222997     0.000031682  0.115765583  0.004479906
     2.508819995 -0.338462089  8.728481248     0.000035411  0.000031684  0.114558519
  length of vectors
     8.226589358  9.049213815  9.088185696     0.132434738  0.115852237  0.114558529

VASP's OUTCAR for polymorph F3, relaxed in r2SCAN+rVV10
  FREE ENERGIE OF THE ION-ELECTRON SYSTEM (eV)
  ---------------------------------------------------
  free  energy   TOTEN  =      -747.15780048 eV
  energy  without entropy=     -747.15780048  energy(sigma->0) =     -747.15780048
  in kB      -8.22326    -8.20972    -8.21853     0.11618     0.00016     0.03013
  external pressure =       -8.22 kB  Pullay stress =        0.00 kB
 VOLUME and BASIS-vectors are now :
 -----------------------------------------------------------------------------
  energy-cutoff  :      600.00
  volume of cell :      619.65
      direct lattice vectors                 reciprocal lattice vectors
     8.220158437 -0.001066123 -0.003264519     0.121632714 -0.037953040 -0.036561599
     2.699666249  8.636565654  0.015967783     0.000016873  0.115772844  0.004676986
     2.512888573 -0.352885451  8.726164727     0.000045473 -0.000226048  0.114575646
  length of vectors
     8.220159155  9.048686044  9.087633793     0.132558293  0.115867277  0.114575878

VASP's OUTCAR for polymorph S32, relaxed in r2SCAN+D3(BJ)
  FREE ENERGIE OF THE ION-ELECTRON SYSTEM (eV)
  ---------------------------------------------------
  free  energy   TOTEN  =      -383.73927258 eV
  energy  without entropy=     -383.73927253  energy(sigma->0) =     -383.73927255
 Edisp (eV)   -3.43736
  in kB      -7.57706    -7.84241    -8.55843     0.18024    -0.38365    -0.44041
  external pressure =       -7.99 kB  Pullay stress =        0.00 kB
 VOLUME and BASIS-vectors are now :
 -----------------------------------------------------------------------------
  energy-cutoff  :      600.00
  volume of cell :      302.82
      direct lattice vectors                 reciprocal lattice vectors
     5.713757648  0.001269876  0.003092138     0.174968545  0.077677760  0.056109266
    -2.840101304  6.394999479  0.003193049    -0.000061676  0.156319937  0.049770452
    -1.485335962 -2.638123605  8.284025709    -0.000065286 -0.000089247  0.120674129
  length of vectors
     5.713758626  6.997299762  8.819920692     0.199489538  0.164051895  0.120674179

VASP's OUTCAR for polymorph S32, relaxed in r2SCAN+D4
  FREE ENERGIE OF THE ION-ELECTRON SYSTEM (eV)
  ---------------------------------------------------
  free  energy   TOTEN  =      -383.70274339 eV
  energy  without entropy=     -383.70274336  energy(sigma->0) =     -383.70274337
  Edisp (eV):   -3.39698
  in kB      -8.42983    -8.06249    -8.49944    -0.06484    -0.46681    -0.01198
  external pressure =       -8.33 kB  Pullay stress =        0.00 kB
 VOLUME and BASIS-vectors are now :
 -----------------------------------------------------------------------------
  energy-cutoff  :      600.00
  volume of cell :      303.17
      direct lattice vectors                 reciprocal lattice vectors
     5.716831787  0.002366023  0.001323514     0.174876948  0.077603352  0.056133004
    -2.840404423  6.396812631  0.005471917    -0.000076180  0.156251494  0.049724348
    -1.489207344 -2.637570395  8.285897898    -0.000027883 -0.000115582  0.120645177
  length of vectors
     5.716832430  6.999081302  8.822166405     0.199386914  0.163972699  0.120645236

VASP's OUTCAR for polymorph S32, relaxed in r2SCAN+rVV10
  FREE ENERGIE OF THE ION-ELECTRON SYSTEM (eV)
  ---------------------------------------------------
  free  energy   TOTEN  =      -373.66780121 eV
  energy  without entropy=     -373.66780117  energy(sigma->0) =     -373.66780119
  in kB      -9.92522    -8.64304    -9.38184    -0.00522     0.00282     0.09742
  external pressure =       -9.32 kB  Pullay stress =        0.00 kB
 VOLUME and BASIS-vectors are now :
 -----------------------------------------------------------------------------
  energy-cutoff  :      600.00
  volume of cell :      302.80
      direct lattice vectors                 reciprocal lattice vectors
     5.716815454  0.002886193  0.004785012     0.174836068  0.077956584  0.056314866
    -2.846262304  6.390977630 -0.010467526    -0.000120603  0.156498263  0.049693046
    -1.495637234 -2.632866089  8.288052823    -0.000101092  0.000152645  0.120685850
  length of vectors
     5.716818185  6.996135629  8.823872969     0.199540081  0.164198415  0.120685988

VASP's OUTCAR for polymorph S33, relaxed in r2SCAN+D3(BJ)
  FREE ENERGIE OF THE ION-ELECTRON SYSTEM (eV)
  ---------------------------------------------------
  free  energy   TOTEN  =      -767.46354376 eV
  energy  without entropy=     -767.46354359  energy(sigma->0) =     -767.46354368
 Edisp (eV)   -6.87922
  in kB      -8.05601    -8.10675    -8.28831     0.20699    -0.11817     0.03661
  external pressure =       -8.15 kB  Pullay stress =        0.00 kB
 VOLUME and BASIS-vectors are now :
 -----------------------------------------------------------------------------
  energy-cutoff  :      600.00
  volume of cell :      605.24
      direct lattice vectors                 reciprocal lattice vectors
     7.010514351 -0.003952478  0.000135815     0.142613610 -0.053082176 -0.033641925
     3.071706249  8.253177759 -0.000877319     0.000068223  0.121140469  0.003856287
     2.342693487 -0.334245205 10.458451585    -0.000001846  0.000010851  0.095617209
  length of vectors
     7.010515466  8.806266132 10.722832750     0.155846522  0.121201851  0.095617210

VASP's OUTCAR for polymorph S33, relaxed in r2SCAN+D4
  FREE ENERGIE OF THE ION-ELECTRON SYSTEM (eV)
  ---------------------------------------------------
  free  energy   TOTEN  =      -767.38944693 eV
  energy  without entropy=     -767.38944679  energy(sigma->0) =     -767.38944686
  Edisp (eV):   -6.79922
  in kB      -7.89293    -8.01168    -8.31697     0.24267    -0.14166     0.11279
  external pressure =       -8.07 kB  Pullay stress =        0.00 kB
 VOLUME and BASIS-vectors are now :
 -----------------------------------------------------------------------------
  energy-cutoff  :      600.00
  volume of cell :      605.81
      direct lattice vectors                 reciprocal lattice vectors
     7.012836368 -0.004939214 -0.000535390     0.142555724 -0.053051707 -0.033620879
     3.071562703  8.254842926 -0.001923422     0.000085594  0.121110061  0.003865916
     2.342513965 -0.335611587 10.462056587     0.000007311  0.000019551  0.095582492
  length of vectors
     7.012838128  8.807776840 10.726352355     0.155778630  0.121171777  0.095582494

VASP's OUTCAR for polymorph S33, relaxed in r2SCAN+rVV10
  FREE ENERGIE OF THE ION-ELECTRON SYSTEM (eV)
  ---------------------------------------------------
  free  energy   TOTEN  =      -747.32249017 eV
  energy  without entropy=     -747.32248995  energy(sigma->0) =     -747.32249006
  in kB      -8.63726    -8.56347    -8.53703     0.13099    -0.11173    -0.17965
  external pressure =       -8.58 kB  Pullay stress =        0.00 kB
 VOLUME and BASIS-vectors are now :
 -----------------------------------------------------------------------------
  energy-cutoff  :      600.00
  volume of cell :      605.07
      direct lattice vectors                 reciprocal lattice vectors
     7.006901720  0.012636599 -0.009666085     0.142764925 -0.052837564 -0.033921901
     3.059911386  8.260537904  0.011240980    -0.000212840  0.121130796  0.004068848
     2.356160090 -0.347112476 10.456890147     0.000132197 -0.000179055  0.095594996
  length of vectors
     7.006919782  8.809067517 10.724669178     0.155962583  0.121199301  0.095595255

VASP's OUTCAR for polymorph S34, relaxed in r2SCAN+D3(BJ)
  FREE ENERGIE OF THE ION-ELECTRON SYSTEM (eV)
  ---------------------------------------------------
  free  energy   TOTEN  =      -383.67597339 eV
  energy  without entropy=     -383.67597339  energy(sigma->0) =     -383.67597339
 Edisp (eV)   -3.42746
  in kB      -8.13580    -8.21913    -8.14825    -0.00197    -0.07813     0.10357
  external pressure =       -8.17 kB  Pullay stress =        0.00 kB
 VOLUME and BASIS-vectors are now :
 -----------------------------------------------------------------------------
  energy-cutoff  :      600.00
  volume of cell :      303.67
      direct lattice vectors                 reciprocal lattice vectors
     5.736172715  0.000315221 -0.000707647     0.174335488 -0.076906725 -0.008156167
     2.826253650  6.406972812 -0.002817958    -0.000014552  0.156065065 -0.048437831
     1.517762065  2.564344804  8.261776966     0.000014927  0.000046644  0.121022116
  length of vectors
     5.736172767  7.002643661  8.782734460     0.190719768  0.163409083  0.121022126

VASP's OUTCAR for polymorph S34, relaxed in r2SCAN+D4
  FREE ENERGIE OF THE ION-ELECTRON SYSTEM (eV)
  ---------------------------------------------------
  free  energy   TOTEN  =      -383.78487846 eV
  energy  without entropy=     -383.78487846  energy(sigma->0) =     -383.78487846
  Edisp (eV):   -3.52827
  in kB     -10.16275   -10.27170   -10.54481     0.04026    -0.14899    -0.03703
  external pressure =      -10.33 kB  Pullay stress =        0.00 kB
 VOLUME and BASIS-vectors are now :
 -----------------------------------------------------------------------------
  energy-cutoff  :      600.00
  volume of cell :      304.81
      direct lattice vectors                 reciprocal lattice vectors
     5.742314409 -0.000529490  0.001233983     0.174140498 -0.076801238 -0.008232680
     2.828336528  6.413495501 -0.004429254     0.000024752  0.155876942 -0.048297910
     1.521806839  2.563588093  8.274518309    -0.000025956  0.000094893  0.120828331
  length of vectors
     5.742314566  7.009453023  8.795199442     0.190502285  0.163187959  0.120828371

VASP's OUTCAR for polymorph S34, relaxed in r2SCAN+rVV10
  FREE ENERGIE OF THE ION-ELECTRON SYSTEM (eV)
  ---------------------------------------------------
  free  energy   TOTEN  =      -373.59732162 eV
  energy  without entropy=     -373.59732162  energy(sigma->0) =     -373.59732162
  in kB      -8.90043    -9.29843    -9.50229     0.10441    -0.10876     0.05541
  external pressure =       -9.23 kB  Pullay stress =        0.00 kB
 VOLUME and BASIS-vectors are now :
 -----------------------------------------------------------------------------
  energy-cutoff  :      600.00
  volume of cell :      303.64
      direct lattice vectors                 reciprocal lattice vectors
     5.737600640 -0.001112099 -0.002381947     0.174270513 -0.076952565 -0.008317863
     2.827849736  6.403325614  0.007032574     0.000010231  0.156217369 -0.048291489
     1.522945558  2.555383310  8.266691393     0.000050205 -0.000155069  0.121006066
  length of vectors
     5.737601242  6.999954465  8.785643609     0.190685856  0.163511267  0.121006175

VASP's OUTCAR for polymorph S38, relaxed in r2SCAN+D3(BJ)
  FREE ENERGIE OF THE ION-ELECTRON SYSTEM (eV)
  ---------------------------------------------------
  free  energy   TOTEN  =      -767.43233164 eV
  energy  without entropy=     -767.43233163  energy(sigma->0) =     -767.43233163
 Edisp (eV)   -6.87782
  in kB      -8.27343    -8.36276    -8.31505    -0.15004     0.01863     0.08767
  external pressure =       -8.32 kB  Pullay stress =        0.00 kB
 VOLUME and BASIS-vectors are now :
 -----------------------------------------------------------------------------
  energy-cutoff  :      600.00
  volume of cell :      605.32
      direct lattice vectors                 reciprocal lattice vectors
     7.009796743  0.003349959 -0.002630402     0.142663301  0.011681463  0.030366888
    -0.787710798  9.623390726 -0.001246889    -0.000031560  0.103917145  0.048240139
    -1.569077402 -4.166484217  8.974261539     0.000041811  0.000017862  0.111445384
  length of vectors
     7.009798037  9.655575536 10.017932161     0.146326423  0.114568255  0.111445394

VASP's OUTCAR for polymorph S38, relaxed in r2SCAN+D4
  FREE ENERGIE OF THE ION-ELECTRON SYSTEM (eV)
  ---------------------------------------------------
  free  energy   TOTEN  =      -767.59415941 eV
  energy  without entropy=     -767.59415941  energy(sigma->0) =     -767.59415941
  Edisp (eV):   -7.04704
  in kB      -8.20066    -8.25329    -8.07616    -0.07219    -0.05699     0.12218
  external pressure =       -8.18 kB  Pullay stress =        0.00 kB
 VOLUME and BASIS-vectors are now :
 -----------------------------------------------------------------------------
  energy-cutoff  :      600.00
  volume of cell :      609.70
      direct lattice vectors                 reciprocal lattice vectors
     7.024171211  0.000982957 -0.005916202     0.142389459  0.011703273  0.030330284
    -0.792587439  9.641197177  0.000742878     0.000025967  0.103719990  0.048062168
    -1.575084632 -4.172036934  9.004265648     0.000093554 -0.000000868  0.111074437
  length of vectors
     7.024173771  9.673721022 10.048063676     0.146053588  0.114314518  0.111074476

VASP's OUTCAR for polymorph S38, relaxed in r2SCAN+rVV10
  FREE ENERGIE OF THE ION-ELECTRON SYSTEM (eV)
  ---------------------------------------------------
  free  energy   TOTEN  =      -747.29191010 eV
  energy  without entropy=     -747.29191009  energy(sigma->0) =     -747.29191010
  in kB      -8.46034    -8.65073    -8.30180     0.00001     0.00421     0.18943
  external pressure =       -8.47 kB  Pullay stress =        0.00 kB
 VOLUME and BASIS-vectors are now :
 -----------------------------------------------------------------------------
  energy-cutoff  :      600.00
  volume of cell :      605.11
      direct lattice vectors                 reciprocal lattice vectors
     7.006370318 -0.008980920  0.016528735     0.142669680  0.011521166  0.030665259
    -0.779615961  9.626728488  0.010318476     0.000019005  0.103827155  0.048358544
    -1.589460927 -4.174466912  8.963322629    -0.000263111 -0.000140770  0.111453553
  length of vectors
     7.006395570  9.658250820 10.014674862     0.146382147  0.114536576  0.111453953

VASP's OUTCAR for polymorph S67, relaxed in r2SCAN+D3(BJ)
  FREE ENERGIE OF THE ION-ELECTRON SYSTEM (eV)
  ---------------------------------------------------
  free  energy   TOTEN  =      -767.33234981 eV
  energy  without entropy=     -767.29103937  energy(sigma->0) =     -767.31169459
 Edisp (eV)   -6.87525
  in kB      -8.50837    -8.47894    -8.41617    -0.21236     0.03644     0.03482
  external pressure =       -8.47 kB  Pullay stress =        0.00 kB
 VOLUME and BASIS-vectors are now :
 -----------------------------------------------------------------------------
  energy-cutoff  :      600.00
  volume of cell :      605.63
      direct lattice vectors                 reciprocal lattice vectors
     5.729379162  0.000938249  0.000664168     0.174532907  0.029966828  0.010063442
    -1.489911860  8.677247263  0.000901373    -0.000023265  0.115235989  0.037904488
    -0.014409874 -4.006708403 12.181055403    -0.000009515 -0.000010161  0.082091339
  length of vectors
     5.729379278  8.804229564 12.823105341     0.177372544  0.121309867  0.082091340

VASP's OUTCAR for polymorph S67, relaxed in r2SCAN+rVV10
  FREE ENERGIE OF THE ION-ELECTRON SYSTEM (eV)
  ---------------------------------------------------
  free  energy   TOTEN  =      -747.19133778 eV
  energy  without entropy=     -747.15062971  energy(sigma->0) =     -747.17098374
  in kB      -8.78883    -8.44375    -8.50863    -0.04796     0.12473    -0.10846
  external pressure =       -8.58 kB  Pullay stress =        0.00 kB
 VOLUME and BASIS-vectors are now :
 -----------------------------------------------------------------------------
  energy-cutoff  :      600.00
  volume of cell :      605.40
      direct lattice vectors                 reciprocal lattice vectors
     5.730282781  0.000358210  0.001389965     0.174507117  0.029985301  0.010164887
    -1.491586383  8.680486439  0.000535454    -0.000016420  0.115195751  0.038007007
    -0.018949053 -4.015382812 12.170248733    -0.000019930 -0.000008493  0.082164756
  length of vectors
     5.730282961  8.807705435 12.815561338     0.177356075  0.121303726  0.082164759

VASP's OUTCAR for polymorph S383, relaxed in r2SCAN+D3(BJ)
  FREE ENERGIE OF THE ION-ELECTRON SYSTEM (eV)
  ---------------------------------------------------
  free  energy   TOTEN  =      -383.56342015 eV
  energy  without entropy=     -383.55121197  energy(sigma->0) =     -383.55731606
 Edisp (eV)   -3.29897
  in kB      -7.78803    -7.13728    -8.22400     0.61772    -0.23033    -0.34588
  external pressure =       -7.72 kB  Pullay stress =        0.00 kB
 VOLUME and BASIS-vectors are now :
 -----------------------------------------------------------------------------
  energy-cutoff  :      600.00
  volume of cell :      314.95
      direct lattice vectors                 reciprocal lattice vectors
     6.996539322  0.009683456 -0.005060176     0.142898313  0.032972286  0.022322167
    -1.604487815  6.949194525  0.006619881    -0.000150662  0.143803078  0.066875024
    -0.316520046 -3.010858158  6.473612343     0.000111852 -0.000121279  0.154422322
  length of vectors
     6.996547853  7.132021419  7.146545218     0.148342101  0.158592612  0.154422410

VASP's OUTCAR for polymorph S383, relaxed in r2SCAN+D4
  FREE ENERGIE OF THE ION-ELECTRON SYSTEM (eV)
  ---------------------------------------------------
  free  energy   TOTEN  =      -383.68938514 eV
  energy  without entropy=     -383.67725057  energy(sigma->0) =     -383.68331785
  Edisp (eV):   -3.42070
  in kB      -7.64963    -6.79859    -8.07900     0.73218    -0.24911    -0.31551
  external pressure =       -7.51 kB  Pullay stress =        0.00 kB
 VOLUME and BASIS-vectors are now :
 -----------------------------------------------------------------------------
  energy-cutoff  :      600.00
  volume of cell :      315.32
      direct lattice vectors                 reciprocal lattice vectors
     6.999234580  0.011165083 -0.007762833     0.142845063  0.032917760  0.022367267
    -1.603640737  6.953066780  0.008618632    -0.000155105  0.143702810  0.066835747
    -0.319779729 -3.011466156  6.474178378     0.000171484 -0.000151832  0.154397600
  length of vectors
     6.999247790  7.135606179  7.147459209     0.148285487  0.158485137  0.154397769

VASP's OUTCAR for polymorph S383, relaxed in r2SCAN+rVV10
  FREE ENERGIE OF THE ION-ELECTRON SYSTEM (eV)
  ---------------------------------------------------
  free  energy   TOTEN  =      -373.40326605 eV
  energy  without entropy=     -373.39090898  energy(sigma->0) =     -373.39708751
  in kB      -8.03229    -8.56114    -7.52251    -0.35996    -0.54369     0.62471
  external pressure =       -8.04 kB  Pullay stress =        0.00 kB
 VOLUME and BASIS-vectors are now :
 -----------------------------------------------------------------------------
  energy-cutoff  :      600.00
  volume of cell :      314.17
      direct lattice vectors                 reciprocal lattice vectors
     6.993209075  0.049248067 -0.042225032     0.143180736  0.006940054  0.038711760
    -0.357580485  7.140948703  0.042366064    -0.000586087  0.139617845  0.065773303
    -1.554642548 -2.965832288  6.281757778     0.000966392 -0.000894975  0.159007731
  length of vectors
     6.993509955  7.150021473  7.118536043     0.148483965  0.154336041  0.159013186

VASP's OUTCAR for Cr2O3, relaxed in r2SCAN+D3(BJ)
  FREE ENERGIE OF THE ION-ELECTRON SYSTEM (eV)
  ---------------------------------------------------
  free  energy   TOTEN  =      -128.59402248 eV
  energy  without entropy=     -128.59402248  energy(sigma->0) =     -128.59402248
 Edisp (eV)   -1.01054
  in kB     -17.76698   -17.76698   -17.92226     0.00000     0.00000     0.00000
  external pressure =      -17.82 kB  Pullay stress =        0.00 kB
 VOLUME and BASIS-vectors are now :
 -----------------------------------------------------------------------------
  energy-cutoff  :      600.00
  volume of cell :       96.87
      direct lattice vectors                 reciprocal lattice vectors
    -4.987513551  0.000000000 -0.000000000    -0.200500708 -0.115759138  0.148261730
     2.493756775 -4.319313437  0.000000000    -0.000000000 -0.231518276  0.074130865
     2.493756775  1.439771146  4.496552601    -0.000000000  0.000000000  0.222392595
  length of vectors
     4.987513551  4.987513551  5.339545777     0.274922266  0.243096889  0.222392595

VASP's OUTCAR for Cr2O3, relaxed in r2SCAN+D4
  FREE ENERGIE OF THE ION-ELECTRON SYSTEM (eV)
  ---------------------------------------------------
  free  energy   TOTEN  =      -128.85841732 eV
  energy  without entropy=     -128.85841732  energy(sigma->0) =     -128.85841732
  Edisp (eV):   -1.27618
  in kB     -17.73282   -17.73282   -17.78194     0.00000     0.00000    -0.00000
  external pressure =      -17.75 kB  Pullay stress =        0.00 kB
 VOLUME and BASIS-vectors are now :
 -----------------------------------------------------------------------------
  energy-cutoff  :      600.00
  volume of cell :       96.75
      direct lattice vectors                 reciprocal lattice vectors
    -4.985761470  0.000000000 -0.000000000    -0.200571168 -0.115799818  0.148344902
     2.492880735 -4.317796090  0.000000000    -0.000000000 -0.231599635  0.074172451
     2.492880735  1.439265363  4.494031522    -0.000000000  0.000000000  0.222517353
  length of vectors
     4.985761470  4.985761470  5.336877220     0.275035636  0.243187055  0.222517353

VASP's OUTCAR for Cr2O3, relaxed in r2SCAN+rVV10
  FREE ENERGIE OF THE ION-ELECTRON SYSTEM (eV)
  ---------------------------------------------------
  free  energy   TOTEN  =      -125.20711287 eV
  energy  without entropy=     -125.20711287  energy(sigma->0) =     -125.20711287
  in kB     -17.52333   -17.52333   -17.26423    -0.00000    -0.00000    -0.00000
  external pressure =      -17.44 kB  Pullay stress =        0.00 kB
 VOLUME and BASIS-vectors are now :
 -----------------------------------------------------------------------------
  energy-cutoff  :      600.00
  volume of cell :       96.87
      direct lattice vectors                 reciprocal lattice vectors
    -2.494455222  4.320523182  0.000000000    -0.200444568  0.115726725  0.074173090
     2.494455222  4.320523182  0.000000000     0.200444568  0.115726725 -0.148346179
    -2.494455222 -1.440174394 -4.493992841     0.000000000  0.000000000 -0.222519269
  length of vectors
     4.988910444  4.988910444  5.337825475     0.243048035  0.274913239  0.222519269

VASP's OUTCAR for GaPO4, relaxed in r2SCAN+D3(BJ)
  FREE ENERGIE OF THE ION-ELECTRON SYSTEM (eV)
  ---------------------------------------------------
  free  energy   TOTEN  =      -176.25234984 eV
  energy  without entropy=     -176.25234984  energy(sigma->0) =     -176.25234984
 Edisp (eV)   -1.28446
  in kB      -3.79494    -3.79494    -3.67241     0.00000     0.00000     0.00000
  external pressure =       -3.75 kB  Pullay stress =        0.00 kB
 VOLUME and BASIS-vectors are now :
 -----------------------------------------------------------------------------
  energy-cutoff  :      600.00
  volume of cell :      225.73
      direct lattice vectors                 reciprocal lattice vectors
     4.858872430 -0.000000000  0.000000000     0.205809067  0.118823920 -0.000000000
    -2.429436215  4.207906958  0.000000000     0.000000000  0.237647840 -0.000000000
     0.000000000  0.000000000 11.040554000    -0.000000000 -0.000000000  0.090575165
  length of vectors
     4.858872430  4.858872430 11.040554000     0.237647840  0.237647840  0.090575165

VASP's OUTCAR for GaPO4, relaxed in r2SCAN+D4
  FREE ENERGIE OF THE ION-ELECTRON SYSTEM (eV)
  ---------------------------------------------------
  free  energy   TOTEN  =      -176.44717484 eV
  energy  without entropy=     -176.44717484  energy(sigma->0) =     -176.44717484
  Edisp (eV):   -1.48166
  in kB      -3.78611    -3.78611    -3.66551     0.00000     0.00000     0.00000
  external pressure =       -3.75 kB  Pullay stress =        0.00 kB
 VOLUME and BASIS-vectors are now :
 -----------------------------------------------------------------------------
  energy-cutoff  :      600.00
  volume of cell :      225.36
      direct lattice vectors                 reciprocal lattice vectors
     4.855577421 -0.000000000  0.000000000     0.205948729  0.118904554 -0.000000000
    -2.427788710  4.205053396  0.000000000     0.000000000  0.237809109 -0.000000000
     0.000000000  0.000000000 11.037315512    -0.000000000 -0.000000000  0.090601741
  length of vectors
     4.855577421  4.855577421 11.037315512     0.237809109  0.237809109  0.090601741

VASP's OUTCAR for GaPO4, relaxed in r2SCAN+rVV10
  FREE ENERGIE OF THE ION-ELECTRON SYSTEM (eV)
  ---------------------------------------------------
  free  energy   TOTEN  =      -170.71644835 eV
  energy  without entropy=     -170.71644835  energy(sigma->0) =     -170.71644835
  in kB      -4.41378    -4.41378    -4.29515    -0.00000    -0.00000     0.00000
  external pressure =       -4.37 kB  Pullay stress =        0.00 kB
 VOLUME and BASIS-vectors are now :
 -----------------------------------------------------------------------------
  energy-cutoff  :      600.00
  volume of cell :      224.06
      direct lattice vectors                 reciprocal lattice vectors
     4.842586536 -0.000000000  0.000000000     0.206501214  0.119223532 -0.000000000
    -2.421293268  4.193802960  0.000000000     0.000000000  0.238447063 -0.000000000
     0.000000000  0.000000000 11.032794639    -0.000000000 -0.000000000  0.090638866
  length of vectors
     4.842586536  4.842586536 11.032794639     0.238447063  0.238447063  0.090638866

VASP's OUTCAR for RuO2, relaxed in r2SCAN+D3(BJ)
  FREE ENERGIE OF THE ION-ELECTRON SYSTEM (eV)
  ---------------------------------------------------
  free  energy   TOTEN  =       -82.16907835 eV
  energy  without entropy=      -82.15325051  energy(sigma->0) =      -82.16116443
 Edisp (eV)   -0.63311
  in kB      -7.11224    -7.11224    -6.85579     0.00000     0.00000     0.00000
  external pressure =       -7.03 kB  Pullay stress =        0.00 kB
 VOLUME and BASIS-vectors are now :
 -----------------------------------------------------------------------------
  energy-cutoff  :      600.00
  volume of cell :       62.01
      direct lattice vectors                 reciprocal lattice vectors
     0.000000000  0.000000000  3.104464203     0.000000000  0.000000000  0.322116776
     4.469222383  0.000000000  0.000000000     0.223752571  0.000000000  0.000000000
     0.000000000  4.469222383  0.000000000     0.000000000  0.223752571  0.000000000
  length of vectors
     3.104464203  4.469222383  4.469222383     0.322116776  0.223752571  0.223752571

VASP's OUTCAR for RuO2, relaxed in r2SCAN+D4
  FREE ENERGIE OF THE ION-ELECTRON SYSTEM (eV)
  ---------------------------------------------------
  free  energy   TOTEN  =       -82.12428781 eV
  energy  without entropy=      -82.10845755  energy(sigma->0) =      -82.11637268
  Edisp (eV):   -0.58796
  in kB      -7.05829    -7.05829    -6.75935     0.00000     0.00000     0.00000
  external pressure =       -6.96 kB  Pullay stress =        0.00 kB
 VOLUME and BASIS-vectors are now :
 -----------------------------------------------------------------------------
  energy-cutoff  :      600.00
  volume of cell :       62.04
      direct lattice vectors                 reciprocal lattice vectors
     0.000000000  0.000000000  3.105053687     0.000000000  0.000000000  0.322055623
     4.469899491  0.000000000  0.000000000     0.223718677  0.000000000  0.000000000
     0.000000000  4.469899491  0.000000000     0.000000000  0.223718677  0.000000000
  length of vectors
     3.105053687  4.469899491  4.469899491     0.322055623  0.223718677  0.223718677

VASP's OUTCAR for RuO2, relaxed in r2SCAN+rVV10
  FREE ENERGIE OF THE ION-ELECTRON SYSTEM (eV)
  ---------------------------------------------------
  free  energy   TOTEN  =       -80.20737943 eV
  energy  without entropy=      -80.19166090  energy(sigma->0) =      -80.19952016
  in kB      -6.54899    -6.54899    -4.72860     0.00000     0.00000     0.00000
  external pressure =       -5.94 kB  Pullay stress =        0.00 kB
 VOLUME and BASIS-vectors are now :
 -----------------------------------------------------------------------------
  energy-cutoff  :      600.00
  volume of cell :       61.95
      direct lattice vectors                 reciprocal lattice vectors
     0.000000000  0.000000000  3.105855189     0.000000000  0.000000000  0.321972513
     4.466129430  0.000000000  0.000000000     0.223907528  0.000000000  0.000000000
     0.000000000  4.466129430  0.000000000     0.000000000  0.223907528  0.000000000
  length of vectors
     3.105855189  4.466129430  4.466129430     0.321972513  0.223907528  0.223907528

VASP's OUTCAR for Ru, relaxed in r2SCAN+D3(BJ)
  FREE ENERGIE OF THE ION-ELECTRON SYSTEM (eV)
  ---------------------------------------------------
  free  energy   TOTEN  =       -50.87436095 eV
  energy  without entropy=      -50.86400851  energy(sigma->0) =      -50.86918473
 Edisp (eV)   -0.59794
  in kB      -1.35820    -1.35820   -22.45029     0.00000     0.00000     0.00000
  external pressure =       -8.39 kB  Pullay stress =        0.00 kB
 VOLUME and BASIS-vectors are now :
 -----------------------------------------------------------------------------
  energy-cutoff  :      600.00
  volume of cell :       26.68
      direct lattice vectors                 reciprocal lattice vectors
     2.690198583 -0.000000000  0.000000000     0.371719771  0.214612510 -0.000000000
    -1.345099291  2.329780314  0.000000000     0.000000000  0.429225019 -0.000000000
     0.000000000  0.000000000  4.256626000    -0.000000000 -0.000000000  0.234927851
  length of vectors
     2.690198583  2.690198583  4.256626000     0.429225019  0.429225019  0.234927851

VASP's OUTCAR for Ru, relaxed in r2SCAN+D4
  FREE ENERGIE OF THE ION-ELECTRON SYSTEM (eV)
  ---------------------------------------------------
  free  energy   TOTEN  =       -50.63354737 eV
  energy  without entropy=      -50.62312683  energy(sigma->0) =      -50.62833710
  Edisp (eV):   -0.35414
  in kB      -2.38640    -2.38640   -23.18433     0.00000     0.00000    -0.00000
  external pressure =       -9.32 kB  Pullay stress =        0.00 kB
 VOLUME and BASIS-vectors are now :
 -----------------------------------------------------------------------------
  energy-cutoff  :      600.00
  volume of cell :       26.82
      direct lattice vectors                 reciprocal lattice vectors
     2.695301575  0.000000000  0.000000000     0.371015997  0.214206186 -0.000000000
    -1.347650788  2.334199635  0.000000000     0.000000000  0.428412371  0.000000000
     0.000000000  0.000000000  4.263639681     0.000000000 -0.000000000  0.234541395
  length of vectors
     2.695301575  2.695301575  4.263639681     0.428412371  0.428412371  0.234541395

VASP's OUTCAR for Ru, relaxed in r2SCAN+rVV10
  FREE ENERGIE OF THE ION-ELECTRON SYSTEM (eV)
  ---------------------------------------------------
  free  energy   TOTEN  =       -49.71179259 eV
  energy  without entropy=      -49.70131792  energy(sigma->0) =      -49.70655525
  in kB      -2.06040    -2.06040   -23.34908    -0.00000     0.00000     0.00000
  external pressure =       -9.16 kB  Pullay stress =        0.00 kB
 VOLUME and BASIS-vectors are now :
 -----------------------------------------------------------------------------
  energy-cutoff  :      600.00
  volume of cell :       26.78
      direct lattice vectors                 reciprocal lattice vectors
     2.693725309 -0.000000000  0.000000000     0.371233101  0.214331531 -0.000000000
    -1.346862655  2.332834549  0.000000000     0.000000000  0.428663062 -0.000000000
     0.000000000  0.000000000  4.262055681    -0.000000000 -0.000000000  0.234628563
  length of vectors
     2.693725309  2.693725309  4.262055681     0.428663062  0.428663062  0.234628563
